# Thermoelectric transport: LiInAgAuI6, polymorph F2

The nominal charges in LiInAgAuI6 are Li +1, In +3, Ag +1, Au +1 and I -1.

Seebeck coefficient from the bands alone at 300 K, by net doping, for F2-1 with a gap of 3.80 eV, and for each other ordering listed with its own gap, in μV/K (VASP, r²SCAN without spin–orbit coupling; BoltzTraP2; ± is the largest change with a tenth of the k-points left out)
| State | Carriers | 10¹⁸ per cm³ | 10¹⁹ | 10²⁰ | 10¹⁹, with the rate following the density of states |
| --- | --- | --- | --- | --- | --- |
| F2-1 | holes (too heavy for band transport) | +684 | +485 ± 5 | +287 | +471 |
| F2-1 | electrons | −417 | −226 ± 3 | −80 | −164 |
| F2-6 | holes (too heavy for band transport) | +626 | +428 ± 10 | +229 | +388 |
| F2-6 | electrons | −420 | −228 ± 1 | −78 | −167 |

Means over the polymorph's orderings, by the shares that they stand for at 300 K
| Quantity | Mean | Least | Most | Share covered |
| --- | --- | --- | --- | --- |
| Holes' Seebeck coefficient from the bands at 10¹⁹ per cm³ and 300 K (μV/K) | +435 ± 10 | 428 | 485 | 1.00 |
| Electrons' Seebeck coefficient from the bands at 10¹⁹ per cm³ and 300 K (μV/K) | −228 ± 1 | −228 | −226 | 1.00 |

No power factor or zT
Neither is given for holes and electrons in F2-1 and F2-6, since their scattering wasn't calculated.
